# The filling of voids for S1: Zn3Ag2As2O9

Its self-consistent runs, the preliminary ones and those for corrections included. Energies and band edges depend on the cutoff and k-points, and different programs and functionals share no zero
| Program | Functional | Cutoff (eV) | Cell | Å³/atom | k-points | Energy (eV) | Pressure (GPa) | Largest force (eV/Å) |
| --- | --- | --- | --- | --- | --- | --- | --- | --- |
| VASP | r2scan+rvv10 (spin) | 500 | Ag2Zn3As2O9 | 12.565 | 19 | −163.90006 |  | 0.0240 |
| VASP | r2scan+rvv10 | 600 | Ag2Zn3As2O9 | 12.537 | 10 | −163.92549 | 0.146 | 0.0186 |
| VASP | r2scan+rvv10 (spin) | 500 | Ag2Zn3As2O9H1 | 12.942 | 19 | −166.41180 |  | 1.1369 |
| VASP | r2scan+rvv10 | 600 | Ag2Zn3As2O9H1 | 11.989 | 26 | −167.08247 | −0.018 | 0.0217 |
| VASP | r2scan+rvv10 | 600 | Ag2Zn3As2O9H1 | 11.974 | 26 | −167.08047 | −0.008 | 0.0174 |
| VASP | r2scan+rvv10 (spin) | 500 | Ag2Zn3As2O9H1 | 13.182 | 14 | −166.29277 |  | 1.2376 |
| VASP | r2scan+rvv10 | 600 | Ag2Zn3As2O9H1 | 12.029 | 26 | −166.91321 | 0.027 | 0.0152 |
| VASP | r2scan+rvv10 | 600 | Ag2Zn3As2O9H1 | 12.027 | 26 | −166.91005 | 0.008 | 0.0230 |
| VASP | r2scan+rvv10 (spin) | 500 | Ag2Zn3As2O9H1 | 11.974 | 19 | −167.03191 |  | 0.0620 |
| VASP | r2scan+rvv10 | 600 | Ag2Zn3As2O9H1 | 11.986 | 62 | −167.07324 | −0.001 | 0.0082 |
| VASP | r2scan+rvv10 (spin) | 500 | Ag2Zn3As2O9H1 | 11.986 | 42 | −167.02863 |  | 0.0605 |
| VASP | r2scan+rvv10 | 500 | Ag2Zn3As2O9H1 | 11.986 | 42 | −167.02862 |  | 0.0620 |
| VASP | r2scan+rvv10 (spin) | 500 | Ag2Zn3As2O9H1 | 11.986 | 42 | −167.02862 |  | 0.0678 |
| VASP | r2scan+rvv10 (spin) | 500 | Ag4Zn6As4O18H2 | 11.986 | 26 | −334.08387 |  | 0.0588 |
| VASP | r2scan+rvv10 | 500 | Ag2Zn3As2O9H1 | 11.986 | 50 | −167.04150 |  | 0.0577 |
| VASP | r2scan+rvv10 | 600 | Ag2Zn3As2O9H1 | 11.986 | 122 | −167.07152 | 0.021 | 0.0111 |
| VASP | r2scan+rvv10 (spin) | 500 | Ag6As2O8 | 14.515 | 4 | −199.39619 |  | 0.0797 |
| VASP | r2scan+rvv10 | 600 | Ag6As2O8 | 14.196 | 4 | −199.52522 | 0.134 | 0.0047 |
| VASP | r2scan+rvv10 | 600 | Ag6As2O8 | 14.210 | 6 | −199.52574 | 0.003 | 0.0017 |
| VASP | r2scan+rvv10 (spin) | 500 | Ag6As2O8 | 14.210 | 8 | −199.41858 |  | 0.0093 |
| VASP | r2scan+rvv10 | 500 | Ag6As2O8 | 14.210 | 8 | −199.41859 |  | 0.0124 |
| VASP | r2scan+rvv10 (spin) | 500 | Ag6As2O8 | 14.210 | 12 | −199.41859 |  | 0.0127 |
| VASP | r2scan+rvv10 (spin) | 500 | Ag12As4O16 | 14.210 | 6 | −398.84770 |  | 0.0114 |
| VASP | r2scan+rvv10 | 600 | Ag6As2O8 | 14.210 | 19 | −199.52920 | −0.017 | 0.0197 |
| VASP | r2scan+rvv10 (spin) | 500 | Zn12As8O32 | 12.396 | 6 | −481.56793 |  | 0.1801 |
| VASP | r2scan+rvv10 | 600 | Zn12As8O32 | 12.153 | 4 | −481.65934 | 0.013 | 0.0164 |
| VASP | r2scan+rvv10 | 600 | Zn12As8O32 | 12.153 | 14 | −481.66841 | 0.003 | 0.0172 |
| VASP | r2scan+rvv10 (spin) | 500 | Zn8H4As4O20 | 11.907 | 8 | −308.42718 |  | 0.1463 |
| VASP | r2scan+rvv10 | 600 | Zn8H4As4O20 | 11.757 | 6 | −308.45939 | −0.031 | 0.0258 |
| VASP | r2scan+rvv10 | 600 | Zn8H4As4O20 | 11.757 | 16 | −308.46202 | −0.044 | 0.0265 |
| VASP | r2scan+rvv10 | 600 | Ag2Zn3As2O9H1 | 11.986 | 122 | −167.07152 | 0.075 | 0.0120 |
